# Ordering by a cluster expansion and Monte Carlo: Ti6Sn2PbBr36

DFT here is VASP in r²SCAN+rVV10.

## The cells

The lattice of Ti6Sn2PbBr36 (F3), in its primitive cell (Å, degrees and fractional coordinates), with the shared sites' fillings Ti 0.667, Sn 0.222, Pb 0.111
Cm; a 6.744, b 7.862, c 10.692, α 111.6, β 102.5, γ 90.0
Ti/Sn/Pb 0.027 0.001 0.002
Br 0.486 0.209 0.418
Br 0.712 0.545 0.090
Br 0.992 0.953 0.417
Br 0.497 0.708 0.416
Br 0.437 0.127 0.747
Br 0.992 0.464 0.417
Br 0.721 0.039 0.078
Br 0.437 0.620 0.747
Br 0.220 0.798 0.085
Br 0.954 0.879 0.759
Br 0.220 0.287 0.085
Br 0.936 0.374 0.747
Ti/Sn/Pb 0.798 0.667 0.334
Ti/Sn/Pb 0.576 0.332 0.664

The last line of VASP's OSZICAR on the fine mesh, in eV for the primitive cell
O1, 45 atoms: 1 F= -.71397932E+03 E0= -.71397932E+03  d E =-.661817E-39
O2, 45 atoms: 1 F= -.71397423E+03 E0= -.71397423E+03  d E =-.464332E-24
O3, 45 atoms: 1 F= -.71397365E+03 E0= -.71397365E+03  d E =-.144725E-34
O4, 45 atoms: 1 F= -.71397204E+03 E0= -.71397204E+03  d E =-.584981E-34
O5, 45 atoms: 1 F= -.71397197E+03 E0= -.71397197E+03  d E =-.405985E-29
O6, 45 atoms: 1 F= -.71396675E+03 E0= -.71396675E+03  d E =-.780939E-23
O7, 45 atoms: 1 F= -.71396675E+03 E0= -.71396675E+03  d E =-.113763E-30
O8, 45 atoms: 1 F= -.71396592E+03 E0= -.71396592E+03  d E =-.268799E-21
F3-1, 45 atoms: 1 F= -.71396531E+03 E0= -.71396531E+03  d E =-.506849E-15
O10, 45 atoms: 1 F= -.71396457E+03 E0= -.71396457E+03  d E =-.190240E-34
O11, 45 atoms: 1 F= -.71396250E+03 E0= -.71396250E+03  d E =-.223299E-27
O12, 45 atoms: 1 F= -.71396222E+03 E0= -.71396222E+03  d E =-.124867E-25
O13, 45 atoms: 1 F= -.71395979E+03 E0= -.71395979E+03  d E =-.644138E-21
O14, 45 atoms: 1 F= -.71395922E+03 E0= -.71395922E+03  d E =-.140360E-42
O15, 45 atoms: 1 F= -.71395805E+03 E0= -.71395805E+03  d E =-.144403E-29
F3-28, 45 atoms: 1 F= -.71395644E+03 E0= -.71395644E+03  d E =-.218947-133
O17, 45 atoms: 1 F= -.71395531E+03 E0= -.71395531E+03  d E =-.254424E-23
O18, 45 atoms: 1 F= -.71394935E+03 E0= -.71394935E+03  d E =-.754519E-25
F3-55, 45 atoms: 1 F= -.71394271E+03 E0= -.71394271E+03  d E =-.907876E-43
O20, 45 atoms: 1 F= -.71394175E+03 E0= -.71394175E+03  d E =-.451236E-34
F3-78, 45 atoms: 1 F= -.71393028E+03 E0= -.71393028E+03  d E =-.216563E-19

Orderings in DFT, in meV per atom from the lowest. Those without an earlier name are named O with their rank
| Ordering | Atoms | Space group | Volume (Å³/atom) | Gap in r²SCAN+rVV10 (eV) | DFT | Predicted with it left out |
| --- | --- | --- | --- | --- | --- | --- |
| O1 | 45 | P1 | 34.97 | 1.880 | 0.00 | 0.12 |
| O2 | 45 | P1 | 34.98 | 1.946 | 0.11 | 0.30 |
| O3 | 45 | P1 | 34.98 | 1.908 | 0.13 | 0.17 |
| O4 | 45 | P1 | 34.94 | 1.912 | 0.16 | 0.16 |
| O5 | 45 | P1 | 34.95 | 1.900 | 0.16 | 0.32 |
| O6 | 45 | P1 | 34.95 | 1.927 | 0.28 | 0.40 |
| O7 | 45 | Cm | 34.98 | 1.783 | 0.28 | 0.30 |
| O8 | 45 | Cm | 34.90 | 1.771 | 0.30 | 0.44 |
| F3-1 | 45 | P1 | 35.09 | 1.921 | 0.31 | 0.21 |
| O10 | 45 | P1 | 34.99 | 1.923 | 0.33 | 0.12 |
| O11 | 45 | Cm | 34.98 | 1.833 | 0.37 | 0.26 |
| O12 | 45 | Cm | 34.99 | 1.806 | 0.38 | 0.40 |
| O13 | 45 | Cm | 35.00 | 1.728 | 0.43 | 0.37 |
| O14 | 45 | P1 | 34.99 | 1.803 | 0.45 | 0.28 |
| O15 | 45 | P1 | 35.13 | 1.967 | 0.47 | 0.32 |
| F3-28 | 45 | P1 | 35.09 | 1.897 | 0.51 | 0.68 |
| O17 | 45 | Cm | 35.00 | 1.821 | 0.53 | 0.46 |
| O18 | 45 | P1 | 34.97 | 1.921 | 0.67 | 0.65 |
| F3-55 | 45 | P1 | 35.12 | 1.958 | 0.81 | 0.79 |
| O20 | 45 | Cm | 34.98 | 1.752 | 0.84 | 0.60 |
| F3-78 | 45 | P1 | 35.18 | 1.951 | 1.09 | 1.05 |

## The lowest new orderings as DFT relaxed them

## Every temperature

Canonical Monte Carlo (mchammer), cooling 16 boxes of 12×6×6 cells with 1296 shared sites, for about 305 kept sweeps at each temperature. Energies are from the lowest ordering in DFT, and ± is the standard error over the boxes. Vibrations are left out. The random limit has 0.61 meV per atom (its height over that ordering's fitted energy varies by ± 0.07 over refits), and an entropy of 0.1697 k per atom, from which the rest is integrated. Its error grows on cooling, and can take it below zero
| T (K) | Energy (meV/atom) | Heat capacity (k per shared site) | Entropy (k/atom) | Free energy (meV/atom) |
| --- | --- | --- | --- | --- |
| 40000 | 0.62 ± 0.00 | 0.000 ± 0.000 | 0.1697 | −584.46 |
| 16000 | 0.61 ± 0.00 | 0.000 ± 0.000 | 0.1697 | −233.42 |
| 9000 | 0.61 ± 0.00 | 0.000 ± 0.000 | 0.1697 | −131.03 |
| 6000 | 0.61 ± 0.00 | 0.000 ± 0.000 | 0.1697 | −87.15 |
| 4000 | 0.61 ± 0.00 | 0.000 ± 0.000 | 0.1697 | −57.90 |
| 3000 | 0.61 ± 0.00 | 0.000 ± 0.000 | 0.1697 | −43.27 |
| 2400 | 0.60 ± 0.00 | 0.000 ± 0.000 | 0.1697 | −34.50 |
| 2000 | 0.60 ± 0.00 | 0.000 ± 0.000 | 0.1697 | −28.65 |
| 1700 | 0.60 ± 0.00 | 0.001 ± 0.000 | 0.1697 | −24.26 |
| 1450 | 0.59 ± 0.00 | 0.001 ± 0.000 | 0.1696 | −20.60 |
| 1200 | 0.59 ± 0.00 | 0.001 ± 0.000 | 0.1696 | −16.95 |
| 1050 | 0.59 ± 0.00 | 0.002 ± 0.000 | 0.1696 | −14.76 |
| 900 | 0.58 ± 0.00 | 0.002 ± 0.000 | 0.1695 | −12.57 |
| 780 | 0.58 ± 0.00 | 0.003 ± 0.000 | 0.1695 | −10.81 |
| 680 | 0.57 ± 0.00 | 0.004 ± 0.000 | 0.1694 | −9.35 |
| 600 | 0.56 ± 0.00 | 0.005 ± 0.000 | 0.1692 | −8.19 |
| 520 | 0.56 ± 0.00 | 0.006 ± 0.000 | 0.1691 | −7.02 |
| 450 | 0.55 ± 0.00 | 0.008 ± 0.000 | 0.1689 | −6.00 |
| 390 | 0.54 ± 0.00 | 0.011 ± 0.000 | 0.1686 | −5.13 |
| 340 | 0.53 ± 0.00 | 0.014 ± 0.000 | 0.1683 | −4.40 |
| 300 | 0.52 ± 0.00 | 0.018 ± 0.000 | 0.1679 | −3.82 |
| 260 | 0.50 ± 0.00 | 0.022 ± 0.000 | 0.1673 | −3.24 |
| 225 | 0.49 ± 0.00 | 0.029 ± 0.001 | 0.1666 | −2.74 |
| 195 | 0.47 ± 0.00 | 0.037 ± 0.001 | 0.1656 | −2.31 |
| 170 | 0.45 ± 0.00 | 0.046 ± 0.001 | 0.1644 | −1.96 |
| 145 | 0.43 ± 0.00 | 0.061 ± 0.001 | 0.1628 | −1.60 |
| 125 | 0.41 ± 0.00 | 0.071 ± 0.001 | 0.1608 | −1.32 |
| 105 | 0.38 ± 0.00 | 0.091 ± 0.002 | 0.1580 | −1.05 |
| 90 | 0.35 ± 0.00 | 0.107 ± 0.002 | 0.1549 | −0.85 |
| 75 | 0.32 ± 0.00 | 0.133 ± 0.002 | 0.1505 | −0.65 |
| 62 | 0.29 ± 0.00 | 0.164 ± 0.004 | 0.1450 | −0.48 |
| 50 | 0.26 ± 0.00 | 0.192 ± 0.004 | 0.1375 | −0.34 |
| 40 | 0.22 ± 0.00 | 0.224 ± 0.005 | 0.1283 | −0.22 |

Order of Ti/Sn/Pb in those boxes. α is the Warren–Cowley parameter of a shell, with its number of neighbours: negative where unlike neighbours are commoner than by chance. The strongest wave's share of the occupations' variance, and the correlation beyond a quarter of the box along each axis (a root mean square), are near 0 without long-range order. Both leave out the order that comes from each element's preference for kinds of site, which the next table has, so they are also 0 in a crystal that is fully ordered in that way
| T (K) | α at 5.57 Å (4) | α at 6.47 Å (1.33) | α at 6.76 Å (6.67) | α at 7.86 Å (2.67) | α at 9.35 Å (2.67) | Strongest wave | Far along a | Far along b | Far along c |
| --- | --- | --- | --- | --- | --- | --- | --- | --- | --- |
| 40000 | 0.000 | 0.000 | −0.001 | 0.000 | −0.001 | 0.013 | 0.02 | 0.02 | 0.02 |
| 16000 | 0.000 | 0.001 | −0.001 | 0.000 | 0.000 | 0.013 | 0.02 | 0.02 | 0.02 |
| 9000 | 0.001 | 0.001 | 0.000 | −0.001 | 0.001 | 0.013 | 0.02 | 0.02 | 0.02 |
| 6000 | 0.000 | 0.001 | −0.001 | −0.002 | 0.002 | 0.013 | 0.02 | 0.02 | 0.02 |
| 4000 | 0.000 | 0.003 | −0.001 | −0.002 | 0.002 | 0.013 | 0.02 | 0.02 | 0.02 |
| 3000 | 0.000 | 0.005 | 0.000 | −0.004 | 0.006 | 0.013 | 0.02 | 0.02 | 0.02 |
| 2400 | 0.000 | 0.008 | −0.001 | −0.004 | 0.003 | 0.013 | 0.02 | 0.02 | 0.02 |
| 2000 | 0.000 | 0.008 | 0.000 | −0.002 | 0.005 | 0.013 | 0.02 | 0.02 | 0.02 |
| 1700 | 0.000 | 0.008 | −0.001 | −0.004 | 0.005 | 0.013 | 0.02 | 0.02 | 0.02 |
| 1450 | 0.001 | 0.010 | −0.001 | −0.005 | 0.008 | 0.013 | 0.02 | 0.02 | 0.02 |
| 1200 | 0.002 | 0.011 | 0.000 | −0.004 | 0.010 | 0.013 | 0.02 | 0.02 | 0.02 |
| 1050 | 0.001 | 0.015 | 0.000 | −0.005 | 0.011 | 0.013 | 0.02 | 0.02 | 0.02 |
| 900 | 0.001 | 0.015 | 0.000 | −0.005 | 0.012 | 0.013 | 0.02 | 0.02 | 0.02 |
| 780 | 0.003 | 0.018 | 0.000 | −0.007 | 0.014 | 0.013 | 0.02 | 0.02 | 0.02 |
| 680 | 0.002 | 0.021 | 0.000 | −0.008 | 0.016 | 0.013 | 0.02 | 0.02 | 0.02 |
| 600 | 0.003 | 0.022 | 0.000 | −0.008 | 0.018 | 0.013 | 0.02 | 0.02 | 0.02 |
| 520 | 0.002 | 0.026 | 0.000 | −0.009 | 0.019 | 0.013 | 0.02 | 0.02 | 0.02 |
| 450 | 0.003 | 0.030 | 0.000 | −0.009 | 0.022 | 0.013 | 0.02 | 0.02 | 0.02 |
| 390 | 0.002 | 0.033 | 0.000 | −0.010 | 0.025 | 0.013 | 0.02 | 0.02 | 0.02 |
| 340 | 0.002 | 0.036 | 0.001 | −0.010 | 0.027 | 0.013 | 0.02 | 0.02 | 0.02 |
| 300 | 0.002 | 0.039 | 0.001 | −0.011 | 0.030 | 0.013 | 0.02 | 0.02 | 0.02 |
| 260 | 0.002 | 0.043 | 0.002 | −0.010 | 0.033 | 0.013 | 0.02 | 0.02 | 0.02 |
| 225 | 0.001 | 0.049 | 0.002 | −0.009 | 0.036 | 0.013 | 0.02 | 0.02 | 0.02 |
| 195 | 0.000 | 0.052 | 0.003 | −0.009 | 0.038 | 0.013 | 0.02 | 0.02 | 0.02 |
| 170 | −0.002 | 0.056 | 0.004 | −0.007 | 0.041 | 0.013 | 0.02 | 0.02 | 0.02 |
| 145 | −0.004 | 0.059 | 0.005 | −0.004 | 0.041 | 0.013 | 0.02 | 0.02 | 0.02 |
| 125 | −0.008 | 0.061 | 0.006 | 0.000 | 0.042 | 0.013 | 0.02 | 0.02 | 0.02 |
| 105 | −0.014 | 0.060 | 0.008 | 0.006 | 0.040 | 0.013 | 0.02 | 0.02 | 0.02 |
| 90 | −0.021 | 0.059 | 0.009 | 0.013 | 0.039 | 0.013 | 0.02 | 0.02 | 0.02 |
| 75 | −0.031 | 0.054 | 0.012 | 0.023 | 0.034 | 0.013 | 0.02 | 0.02 | 0.02 |
| 62 | −0.044 | 0.045 | 0.014 | 0.036 | 0.027 | 0.013 | 0.02 | 0.02 | 0.02 |
| 50 | −0.062 | 0.034 | 0.019 | 0.052 | 0.019 | 0.014 | 0.02 | 0.02 | 0.02 |
| 40 | −0.081 | 0.022 | 0.025 | 0.070 | 0.010 | 0.015 | 0.02 | 0.02 | 0.02 |

The three sizes side by side, as 6×4×3 / 6×6×6 / 12×6×6 cells, with about 2667 / 1005 / 305 kept sweeps at each temperature. A larger box whose energy stays above a smaller one's may have fallen out of equilibrium, and its entropy is then too high
| T (K) | Energy (meV/atom) | Heat capacity (k per shared site) | Strongest wave of Ti/Sn/Pb |
| --- | --- | --- | --- |
| 40000 | 0.62 / 0.62 / 0.62 | 0.00 / 0.00 / 0.00 | 0.06 / 0.02 / 0.01 |
| 16000 | 0.62 / 0.61 / 0.61 | 0.00 / 0.00 / 0.00 | 0.06 / 0.02 / 0.01 |
| 9000 | 0.61 / 0.61 / 0.61 | 0.00 / 0.00 / 0.00 | 0.06 / 0.02 / 0.01 |
| 6000 | 0.61 / 0.61 / 0.61 | 0.00 / 0.00 / 0.00 | 0.06 / 0.02 / 0.01 |
| 4000 | 0.61 / 0.61 / 0.61 | 0.00 / 0.00 / 0.00 | 0.06 / 0.02 / 0.01 |
| 3000 | 0.61 / 0.61 / 0.61 | 0.00 / 0.00 / 0.00 | 0.06 / 0.02 / 0.01 |
| 2400 | 0.60 / 0.60 / 0.60 | 0.00 / 0.00 / 0.00 | 0.06 / 0.02 / 0.01 |
| 2000 | 0.60 / 0.60 / 0.60 | 0.00 / 0.00 / 0.00 | 0.06 / 0.02 / 0.01 |
| 1700 | 0.60 / 0.60 / 0.60 | 0.00 / 0.00 / 0.00 | 0.06 / 0.02 / 0.01 |
| 1450 | 0.60 / 0.59 / 0.59 | 0.00 / 0.00 / 0.00 | 0.06 / 0.02 / 0.01 |
| 1200 | 0.59 / 0.59 / 0.59 | 0.00 / 0.00 / 0.00 | 0.06 / 0.02 / 0.01 |
| 1050 | 0.59 / 0.59 / 0.59 | 0.00 / 0.00 / 0.00 | 0.06 / 0.02 / 0.01 |
| 900 | 0.58 / 0.58 / 0.58 | 0.00 / 0.00 / 0.00 | 0.06 / 0.02 / 0.01 |
| 780 | 0.58 / 0.58 / 0.58 | 0.00 / 0.00 / 0.00 | 0.06 / 0.02 / 0.01 |
| 680 | 0.57 / 0.57 / 0.57 | 0.00 / 0.00 / 0.00 | 0.06 / 0.02 / 0.01 |
| 600 | 0.57 / 0.57 / 0.56 | 0.00 / 0.00 / 0.00 | 0.06 / 0.02 / 0.01 |
| 520 | 0.56 / 0.56 / 0.56 | 0.01 / 0.01 / 0.01 | 0.06 / 0.02 / 0.01 |
| 450 | 0.55 / 0.55 / 0.55 | 0.01 / 0.01 / 0.01 | 0.06 / 0.02 / 0.01 |
| 390 | 0.54 / 0.54 / 0.54 | 0.01 / 0.01 / 0.01 | 0.06 / 0.02 / 0.01 |
| 340 | 0.53 / 0.53 / 0.53 | 0.01 / 0.01 / 0.01 | 0.06 / 0.02 / 0.01 |
| 300 | 0.52 / 0.52 / 0.52 | 0.02 / 0.02 / 0.02 | 0.06 / 0.02 / 0.01 |
| 260 | 0.51 / 0.50 / 0.50 | 0.02 / 0.02 / 0.02 | 0.06 / 0.02 / 0.01 |
| 225 | 0.49 / 0.49 / 0.49 | 0.03 / 0.03 / 0.03 | 0.06 / 0.02 / 0.01 |
| 195 | 0.47 / 0.47 / 0.47 | 0.04 / 0.04 / 0.04 | 0.06 / 0.02 / 0.01 |
| 170 | 0.45 / 0.45 / 0.45 | 0.05 / 0.05 / 0.05 | 0.06 / 0.02 / 0.01 |
| 145 | 0.43 / 0.43 / 0.43 | 0.06 / 0.06 / 0.06 | 0.06 / 0.02 / 0.01 |
| 125 | 0.41 / 0.41 / 0.41 | 0.07 / 0.07 / 0.07 | 0.06 / 0.02 / 0.01 |
| 105 | 0.38 / 0.38 / 0.38 | 0.09 / 0.09 / 0.09 | 0.06 / 0.02 / 0.01 |
| 90 | 0.35 / 0.35 / 0.35 | 0.11 / 0.11 / 0.11 | 0.06 / 0.02 / 0.01 |
| 75 | 0.32 / 0.32 / 0.32 | 0.13 / 0.13 / 0.13 | 0.06 / 0.02 / 0.01 |
| 62 | 0.29 / 0.29 / 0.29 | 0.16 / 0.16 / 0.16 | 0.06 / 0.02 / 0.01 |
| 50 | 0.26 / 0.26 / 0.26 | 0.18 / 0.19 / 0.19 | 0.06 / 0.03 / 0.01 |
| 40 | 0.22 / 0.22 / 0.22 | 0.22 / 0.23 / 0.22 | 0.07 / 0.03 / 0.02 |
